# Carrier masses: Li5H2NO2, polymorph S30

The nominal charges in Li5H2NO2 are Li +1, H +1, N -3 and O -2.

Band edges (VASP, r²SCAN without spin–orbit coupling; interpolated by BoltzTraP2)
| State | Share that it stands for at 300 K | k-points | Valence top (eV) | Conduction bottom (eV) | Gap (eV) | Fit's miss at held-out points (meV) |
| --- | --- | --- | --- | --- | --- | --- |
| S30 | 1.00 | 161 | 1.203 | 5.096 | 3.893 | 0.9 |

Effective masses at 300 K and a net doping of 10¹⁷ per cm³, in mₑ (BoltzTraP2; the conductivity mass is the harmonic mean of three perpendicular axes; k and [u v w], a lattice direction within 8°, refer to the cell that was run, which may be oblique and unlike the conventional one, and directions in round brackets are Cartesian in its frame; ± is the largest change with a tenth of the k-points left out)
| State | Carriers | Edge's character in the run that relaxed the cell | Edge at k | Valleys there, with spin | Band's width (eV) | Conductivity mass | Lightest | Heaviest | Density-of-states mass |
| --- | --- | --- | --- | --- | --- | --- | --- | --- | --- |
| S30 | holes | N p 86% | (0, 0, 0) | 2 | 1.53 | 1.94 ± 0.01 | 1.1 along [1 1 0] | over 30 along [0 0 1] | 2.5 |
| S30 | electrons | N p 34%, N s 34%, H p 17% | (0, 0, 0) | 2 | 2.83 | 1.00 ± 0.01 | 0.61 along (0.82, 0.57, 0.00) | over 30 along [0 0 1] | 0.99 |

The undoped crystal, with the gap for atoms at rest widened by 2.92 eV, as the dielectric-dependent hybrid of r²SCAN widens it
| State | T (K) | Gap (eV) | N_c (per cm³) | N_v (per cm³) | Carriers of each kind (per cm³) |
| --- | --- | --- | --- | --- | --- |
| S30 | 300 | 6.81 | 2.5×10¹⁹ | 9.9×10¹⁹ | 2.9×10⁻³⁸ |
| S30 | 600 | 6.81 | 5.0×10¹⁹ | 2.8×10²⁰ | 2.9×10⁻⁹ |
| S30 | 900 | 6.81 | 7.7×10¹⁹ | 5.0×10²⁰ | 16 |

The doped crystal at 300 K with one time between collisions (none for a conductivity mass over 3, and no Hall factor across an axis with such a mass)
| State | Carriers | Hall factor at 10¹⁷, for a field along the lightest, middle and heaviest axes |
| --- | --- | --- |
| S30 | holes | none, none, 1.00 |
| S30 | electrons | none, none, 1.00 |

No mobility from the Boltzmann equation
For holes and electrons: It would need the static permittivity and the elastic constants of this cell from DFT.

Wall time and hardware
VASP, r²SCAN, the density and the bands at 161 k-points, with their fit; 40 atoms; 1393 s on 16 CPUs (AMD EPYC)
BoltzTraP2, four fits of the bands with their transport sums; 40 atoms; 29 s on 4 CPUs (Intel Xeon)
BoltzTraP2, one fit with the sums for the Hall factor; 40 atoms; 9 s on 16 CPUs (AMD EPYC)
